# Searches of neighbouring compositions: K2Na2Ca10Ag3HgCl28

DFT here is VASP in r²SCAN+rVV10. “The potential” is a learned interatomic potential.

NaCa2Cl5, as DFT relaxed it:
C2/m; a 26.863, b 4.157, c 7.117, α 90.0, β 96.9, γ 90.0
Na 2b 0.000 0.500 0.000
Na 2d 0.000 0.500 0.500
Ca 4i 0.313 0.000 0.169
Ca 4i 0.121 0.000 0.314
Cl 4i 0.398 0.000 0.444
Cl 4i 0.105 0.500 0.050
Cl 4i 0.016 0.000 0.257
Cl 4i 0.203 0.000 0.597
Cl 4i 0.293 0.500 0.901
Na has 6 Cl at 2.71–2.80 Å; Ca has 7 Cl at 2.73–2.92 Å.

The relaxation of NaCa2Cl5 on the coarser k-mesh, printed by the script:
step   energy/eV  volume/Å³  force/(eV/Å)  pressure/GPa  cycles
   1  -152.67979    396.891        0.0506         0.009      14
   2  -152.67296    389.005        0.0545         0.651       8
   3  -152.68429    394.494        0.0018         0.077      15

VASP's OSZICAR for NaCa2Cl5, on the final 6×4×2 k-mesh:
       N       E                     dE             d eps       ncg     rms          rms(c)
DAV:   1    -0.152865199613E+03   -0.15287E+03   -0.46732E+00  6184   0.127E+01    0.419E+00
DAV:   2    -0.152733518752E+03    0.13168E+00   -0.54891E-01  6840   0.457E+00    0.136E+00
DAV:   3    -0.152693354386E+03    0.40164E-01   -0.10379E-01  6392   0.144E+00    0.116E+00
DAV:   4    -0.152686986225E+03    0.63682E-02   -0.20264E-02  7568   0.837E-01    0.390E-01
DAV:   5    -0.152685569920E+03    0.14163E-02   -0.11685E-02  7152   0.506E-01    0.162E-01
DAV:   6    -0.152685636855E+03   -0.66935E-04   -0.26896E-03  6736   0.233E-01    0.220E-01
DAV:   7    -0.152685634633E+03    0.22220E-05   -0.61618E-05  6464   0.410E-02    0.227E-01
DAV:   8    -0.152685673364E+03   -0.38732E-04   -0.59141E-06  4008   0.114E-02    0.236E-01
DAV:   9    -0.152685204618E+03    0.46875E-03   -0.27490E-03  5592   0.154E-01    0.150E-01
DAV:  10    -0.152685092461E+03    0.11216E-03   -0.23762E-04  6552   0.102E-01    0.119E-01
DAV:  11    -0.152685066390E+03    0.26070E-04   -0.12510E-04  5320   0.358E-02    0.963E-02
DAV:  12    -0.152685045818E+03    0.20573E-04   -0.24859E-05  5088   0.379E-02    0.856E-02
DAV:  13    -0.152685023891E+03    0.21926E-04   -0.66900E-05  5872   0.357E-02    0.725E-02
DAV:  14    -0.152685028247E+03   -0.43555E-05   -0.32545E-05  4848   0.217E-02
   1 F= -.15268503E+03 E0= -.15268503E+03  d E =-.170806E-23

KNaCa2Cl6, as DFT relaxed it:
P21/c; a 6.946, b 10.205, c 14.838, α 90.0, β 90.5, γ 90.0
K 4e 0.981 0.252 0.792
Na 4e 0.524 0.225 0.536
Ca 2c 0.000 0.500 0.000
Ca 2a 0.000 0.000 0.000
Ca 4e 0.501 0.510 0.744
Cl 4e 0.834 0.458 0.660
Cl 4e 0.193 0.564 0.849
Cl 4e 0.322 0.940 0.596
Cl 4e 0.674 0.085 0.913
Cl 4e 0.140 0.251 0.987
Cl 4e 0.392 0.260 0.714
K has 8 Cl at 3.05–3.60 Å; Na has 5 Cl at 2.76–3.07 Å; Ca has 6 Cl at 2.69–2.76 Å.

The relaxation of KNaCa2Cl6 on the coarser k-mesh, printed by the script:
step   energy/eV  volume/Å³  force/(eV/Å)  pressure/GPa  cycles
   1  -379.38909   1058.878        0.0261        -0.008      10
   2  -379.37908   1037.815        0.0298         0.502      10
   3  -379.40094   1051.616        0.0143         0.052      12

VASP's OSZICAR for KNaCa2Cl6, on the final 4×3×2 k-mesh:
       N       E                     dE             d eps       ncg     rms          rms(c)
DAV:   1    -0.379399428204E+03   -0.37940E+03   -0.74746E+00  5888   0.989E+00    0.391E+00
DAV:   2    -0.379421710233E+03   -0.22282E-01   -0.66606E-01  8472   0.405E+00    0.282E+00
DAV:   3    -0.379412701480E+03    0.90088E-02   -0.35225E-02  8616   0.902E-01    0.197E+00
DAV:   4    -0.379408876335E+03    0.38251E-02   -0.18377E-02  8488   0.482E-01    0.498E-01
DAV:   5    -0.379408933052E+03   -0.56718E-04   -0.26289E-03  8048   0.186E-01    0.214E-01
DAV:   6    -0.379408819035E+03    0.11402E-03   -0.19835E-04  6768   0.557E-02    0.694E-02
DAV:   7    -0.379408784959E+03    0.34077E-04   -0.76381E-05  6240   0.320E-02    0.222E-02
DAV:   8    -0.379408770529E+03    0.14430E-04   -0.65506E-06  4176   0.169E-02    0.124E-02
DAV:   9    -0.379408761098E+03    0.94306E-05   -0.15083E-05  4064   0.173E-02
   1 F= -.37940876E+03 E0= -.37940876E+03  d E =-.104286E-13

KCa2AgCl6, as DFT relaxed it:
P21/m; a 7.027, b 10.293, c 7.237, α 90.0, β 90.5, γ 90.0
K 2e 0.509 0.250 0.071
Ca 2d 0.500 0.000 0.500
Ca 2a 0.000 0.000 0.000
Ag 2e 0.003 0.750 0.458
Cl 4f 0.827 0.076 0.324
Cl 4f 0.331 0.965 0.175
Cl 2e 0.084 0.250 0.901
Cl 2e 0.628 0.750 0.517
K has 8 Cl at 3.06–3.39 Å; Ca has 6 Cl at 2.65–2.76 Å; Ag has 4 Cl at 2.66–2.67 Å.

The relaxation of KCa2AgCl6 on the coarser k-mesh, printed by the script:
step   energy/eV  volume/Å³  force/(eV/Å)  pressure/GPa  cycles
   1  -214.60761    525.355         0.024        -0.004      11
   2  -214.59485    514.914        0.0348          0.67      14
   3  -214.61182    522.734        0.0074         0.099      11
   4  -214.61187    523.405        0.0015         0.031      14

VASP's OSZICAR for KCa2AgCl6, on the final 4×3×3 k-mesh:
       N       E                     dE             d eps       ncg     rms          rms(c)
DAV:   1    -0.214630677337E+03   -0.21463E+03   -0.47725E+00  4664   0.128E+01    0.314E+00
DAV:   2    -0.214609016316E+03    0.21661E-01   -0.31329E-01  5592   0.684E+00    0.223E+00
DAV:   3    -0.214611248591E+03   -0.22323E-02   -0.97654E-02  5600   0.246E+00    0.126E+00
DAV:   4    -0.214612424253E+03   -0.11757E-02   -0.20296E-02  5152   0.152E+00    0.483E-01
DAV:   5    -0.214612515461E+03   -0.91208E-04   -0.30122E-03  5792   0.369E-01    0.193E-01
DAV:   6    -0.214612218711E+03    0.29675E-03   -0.16710E-03  5576   0.457E-01    0.932E-02
DAV:   7    -0.214612249641E+03   -0.30931E-04   -0.52940E-04  4248   0.880E-02    0.315E-02
DAV:   8    -0.214612265863E+03   -0.16222E-04   -0.12356E-04  4976   0.804E-02    0.272E-02
DAV:   9    -0.214612254124E+03    0.11739E-04   -0.87601E-06  2856   0.381E-02    0.156E-02
DAV:  10    -0.214612259184E+03   -0.50601E-05   -0.55130E-05  4136   0.276E-02
   1 F= -.21461226E+03 E0= -.21461226E+03  d E =-.148019E-20

Ca2AgCl5, as DFT relaxed it:
P21; a 6.762, b 6.959, c 8.649, α 90.0, β 108.6, γ 90.0
Ca 2a 0.583 0.260 0.177
Ca 2a 0.199 0.351 0.473
Ag 2a 0.942 0.264 0.870
Cl 2a 0.795 0.907 0.859
Cl 2a 0.417 0.901 0.113
Cl 2a 0.836 0.568 0.304
Cl 2a 0.054 0.557 0.707
Cl 2a 0.582 0.193 0.492
Ca has 6 or 7 Cl at 2.68–2.91 Å; Ag has 5 Cl at 2.64–2.79 Å.

The relaxation of Ca2AgCl5 on the coarser k-mesh, printed by the script:
step   energy/eV  volume/Å³  force/(eV/Å)  pressure/GPa  cycles
   1  -177.53363     388.99        0.0548        -0.007      12
   2  -177.53096    381.236        0.0605         0.618      13
   3  -177.54164    385.797        0.0122          0.06      13

VASP's OSZICAR for Ca2AgCl5, on the final 4×4×3 k-mesh:
       N       E                     dE             d eps       ncg     rms          rms(c)
DAV:   1    -0.177578973822E+03   -0.17758E+03   -0.42178E+00  5976   0.130E+01    0.318E+00
DAV:   2    -0.177544591673E+03    0.34382E-01   -0.24870E-01  7208   0.678E+00    0.194E+00
DAV:   3    -0.177542067031E+03    0.25246E-02   -0.90066E-02  6568   0.267E+00    0.114E+00
DAV:   4    -0.177542714471E+03   -0.64744E-03   -0.20388E-02  6384   0.183E+00    0.436E-01
DAV:   5    -0.177542445330E+03    0.26914E-03   -0.26538E-03  6496   0.437E-01    0.160E-01
DAV:   6    -0.177542133579E+03    0.31175E-03   -0.18693E-03  6704   0.557E-01    0.586E-02
DAV:   7    -0.177542173988E+03   -0.40409E-04   -0.49509E-04  5760   0.996E-02    0.410E-02
DAV:   8    -0.177542185805E+03   -0.11817E-04   -0.22352E-05  4464   0.352E-02    0.163E-02
DAV:   9    -0.177542183656E+03    0.21487E-05   -0.14162E-05  3864   0.609E-02
   1 F= -.17754218E+03 E0= -.17754218E+03  d E =-.263658E-70

KCa2Cl5, as DFT relaxed it:
P21/c; a 8.476, b 7.584, c 12.051, α 90.0, β 90.3, γ 90.0
K 4e 0.508 0.448 0.833
Ca 4e 0.001 0.476 0.822
Ca 4e 0.249 0.066 0.006
Cl 4e 0.962 0.340 0.599
Cl 4e 0.212 0.455 0.002
Cl 4e 0.535 0.325 0.581
Cl 4e 0.228 0.187 0.785
Cl 4e 0.784 0.165 0.816
K has 9 Cl at 3.07–3.64 Å; Ca has 7 or 8 Cl at 2.71–2.99 Å.

The relaxation of KCa2Cl5 on the coarser k-mesh, printed by the script:
step   energy/eV  volume/Å³  force/(eV/Å)  pressure/GPa  cycles
   1  -326.84747     798.56        0.0332         -0.83       8
   2  -326.91114    782.692         0.037         -0.22      10
   3  -326.92038    774.643         0.019         0.096      10

VASP's OSZICAR for KCa2Cl5, on the final 3×3×2 k-mesh:
       N       E                     dE             d eps       ncg     rms          rms(c)
DAV:   1    -0.326921367668E+03   -0.32692E+03   -0.63860E+00  3232   0.102E+01    0.360E+00
DAV:   2    -0.326943047666E+03   -0.21680E-01   -0.57046E-01  4728   0.386E+00    0.270E+00
DAV:   3    -0.326934133135E+03    0.89145E-02   -0.35206E-02  4792   0.892E-01    0.184E+00
DAV:   4    -0.326932790381E+03    0.13428E-02   -0.12165E-02  4776   0.377E-01    0.523E-01
DAV:   5    -0.326932978381E+03   -0.18800E-03   -0.12857E-03  4568   0.157E-01    0.210E-01
DAV:   6    -0.326933011622E+03   -0.33242E-04   -0.13069E-04  3952   0.454E-02    0.629E-02
DAV:   7    -0.326933010531E+03    0.10909E-05   -0.26824E-05  2576   0.306E-02
   1 F= -.32693301E+03 E0= -.32693301E+03  d E =-.795844E-14

CaCl2, as DFT relaxed it:
Pnnm; a 6.161, b 6.456, c 4.121, α 90.0, β 90.0, γ 90.0
Ca 2a 0.500 0.500 0.500
Cl 4g 0.763 0.160 0.500
Ca has 6 Cl at 2.73 Å.

The relaxation of CaCl2 on the coarser k-mesh, printed by the script:
step  energy/eV  volume/Å³  force/(eV/Å)  pressure/GPa  cycles
   1  -63.01121    170.671         0.012        -0.782       7
   2  -63.02443    167.278        0.0169        -0.189      11
   3  -63.03376    164.057        0.0094         0.109      13
   4  -63.03354    163.369        0.0128         0.035      13
   5  -63.03417     163.93         0.003         0.063      11

VASP's OSZICAR for CaCl2, on the final 6×4×4 k-mesh:
       N       E                     dE             d eps       ncg     rms          rms(c)
DAV:   1    -0.630668397436E+02   -0.63067E+02   -0.16824E+00  3200   0.729E+00    0.218E+00
DAV:   2    -0.630387313051E+02    0.28108E-01   -0.82906E-02  4664   0.275E+00    0.175E+00
DAV:   3    -0.630351208942E+02    0.36104E-02   -0.39274E-02  4520   0.748E-01    0.305E-01
DAV:   4    -0.630346418425E+02    0.47905E-03   -0.43677E-03  4488   0.395E-01    0.359E-01
DAV:   5    -0.630346811874E+02   -0.39345E-04   -0.29889E-04  4872   0.105E-01    0.239E-01
DAV:   6    -0.630346285138E+02    0.52674E-04   -0.25118E-04  4088   0.663E-02    0.275E-02
DAV:   7    -0.630346291738E+02   -0.66007E-06   -0.11688E-05  3464   0.208E-02
   1 F= -.63034629E+02 E0= -.63034629E+02  d E =-.246744E-30

AgCl, as DFT relaxed it:
Fm-3m; a 5.501, b 5.501, c 5.501, α 90.0, β 90.0, γ 90.0
Ag 4a 0.000 0.000 0.000
Cl 4b 0.500 0.000 0.000
Ag has 6 Cl at 2.75 Å.

The relaxation of AgCl on the coarser k-mesh, printed by the script:
step  energy/eV  volume/Å³  force/(eV/Å)  pressure/GPa  cycles
   1  -25.82283     42.888             0        -1.427       8
   2  -25.82828     42.036             0        -0.418      12
   3   -25.8289     41.613             0         0.152      11

VASP's OSZICAR for AgCl, on the final 7×7×7 k-mesh:
       N       E                     dE             d eps       ncg     rms          rms(c)
DAV:   1    -0.258388768787E+02   -0.25839E+02   -0.69300E-01  1616   0.733E+00    0.960E-01
DAV:   2    -0.258319063054E+02    0.69706E-02   -0.34863E-02  1920   0.233E+00    0.648E-01
DAV:   3    -0.258307512087E+02    0.11551E-02   -0.31037E-03  1952   0.574E-01    0.261E-01
DAV:   4    -0.258305816502E+02    0.16956E-03   -0.91030E-04  1888   0.461E-01    0.364E-02
DAV:   5    -0.258305671377E+02    0.14513E-04   -0.91338E-05  1968   0.148E-01    0.170E-02
DAV:   6    -0.258305713266E+02   -0.41889E-05   -0.65611E-06  1952   0.157E-02    0.820E-03
DAV:   7    -0.258305730485E+02   -0.17219E-05   -0.80796E-07  1744   0.570E-03    0.143E-03
DAV:   8    -0.258305730592E+02   -0.10723E-07   -0.10670E-07  1184   0.411E-03
   1 F= -.25830573E+02 E0= -.25830573E+02  d E =-.128931E-15

The lowest states of the two searches for KNaCa5Ag2Cl14, in the potential:
group  atoms  Å³/atom  meV/atom
P1        23    27.12       0.0
P1        23    27.12       0.0
P1        46    26.57       0.2
P1        23    26.97       0.7
P1        46    26.73       1.0
P1        46    26.96       1.0
P1        46    26.84       1.1
P1        46    26.58       1.1
P1        46    26.59       1.2
P1        46    26.75       1.9
P1        23    26.93       2.1
P1        46    26.94       2.2

The lowest of them:
P1; a 6.609, b 10.250, c 10.436, α 118.0, β 90.5, γ 90.9
K 0.812 0.724 0.615
Na 0.833 0.172 0.707
Ca 0.313 0.294 0.431
Ca 0.303 0.576 0.874
Ca 0.810 0.880 0.258
Ca 0.812 0.412 0.135
Ca 0.312 0.021 0.996
Ag 0.332 0.118 0.677
Ag 0.375 0.684 0.351
Cl 0.529 0.340 0.676
Cl 0.001 0.676 0.321
Cl 0.582 0.189 0.936
Cl 0.544 0.070 0.238
Cl 0.535 0.781 0.854
Cl 0.072 0.820 0.039
Cl 0.086 0.990 0.768
Cl 0.082 0.246 0.194
Cl 0.056 0.393 0.922
Cl 0.060 0.095 0.460
Cl 0.102 0.515 0.626
Cl 0.573 0.622 0.101
Cl 0.595 0.919 0.500
Cl 0.565 0.471 0.367
K has 6 Cl at 2.95–3.14 Å; Na has 6 Cl at 2.72–2.90 Å; Ca has 6 Cl at 2.65–2.84 Å; Ag has 4 or 5 Cl at 2.48–2.93 Å.

The lowest states of the two searches for KNaCa4Ag2HgCl14, in the potential:
group  atoms  Å³/atom  meV/atom
P1        23    26.41       0.0
P1        23    26.36       0.2
P1        23    26.35       0.2
P1        23    26.43       0.2
P1        23    26.43       0.2
P1        23    26.99       0.4
P1        23    26.98       0.4
P1        23    26.96       0.7
P1        46    26.28       1.7
P1        46    26.48       2.0
P1        46    26.46       2.2
P1        46    26.53       2.4

The lowest of them:
P1; a 6.603, b 10.154, c 10.291, α 61.8, β 87.9, γ 88.8
K 0.526 0.804 0.866
Na 0.484 0.389 0.722
Ca 0.006 0.583 0.299
Ca 0.978 0.124 0.570
Ca 0.943 0.028 0.998
Ca 0.534 0.865 0.364
Ag 0.038 0.277 0.149
Ag 0.427 0.330 0.281
Hg 0.974 0.612 0.739
Cl 0.221 0.542 0.090
Cl 0.226 0.364 0.516
Cl 0.253 0.073 0.390
Cl 0.695 0.145 0.762
Cl 0.701 0.119 0.157
Cl 0.705 0.777 0.145
Cl 0.793 0.342 0.332
Cl 0.164 0.275 0.911
Cl 0.197 0.843 0.225
Cl 0.104 0.912 0.829
Cl 0.301 0.677 0.639
Cl 0.757 0.591 0.516
Cl 0.754 0.903 0.567
Cl 0.705 0.505 0.905
K has 7 Cl at 2.94–3.53 Å; Na has 6 Cl at 2.68–3.07 Å; Ca has 6 or 7 Cl at 2.66–2.97 Å; Ag has 4 or 5 Cl at 2.51–2.87 Å; Hg has 2 Cl at 2.32–2.33 Å.

The lowest states of the two searches for CaAgCl3, in the potential:
group   atoms  Å³/atom  meV/atom
P21/c      20    25.08       0.0
Pca21      20    24.03       0.3
Pca21      20    24.02       0.3
P21/c      20    24.98       0.4
P21/c      20    24.97       0.4
Cmc21      10    25.14       0.6
Cmc21      10    25.14       0.6
P21/c      20    24.89       0.7
R3c        10    25.27       1.3
R3c        10    25.26       1.3
Pc         20    25.10       2.5
P21212     20    25.06       2.8

The lowest of them:
P21/c; a 10.384, b 6.718, c 7.198, α 90.0, β 92.4, γ 90.0
Ca 4e 0.335 0.993 0.826
Ag 4e 0.902 0.966 0.754
Cl 4e 0.240 0.304 0.025
Cl 4e 0.424 0.843 0.164
Cl 4e 0.109 0.816 0.898
Ca has 6 Cl at 2.70–2.76 Å; Ag has 5 Cl at 2.56–2.91 Å.

The lowest states of the two searches for Ca2AgCl5, in the potential:
group  atoms  Å³/atom  meV/atom
P21       16    24.31       0.0
P21       16    24.31       0.0
Cc        16    25.96       1.7
P-1       32    24.70       1.8
P-1       16    24.70       1.8
P-1       32    24.46       2.1
P1        32    24.21       2.9
Pna21     32    25.13       3.6
P1        32    24.68       3.6
P1        32    24.29       4.2
C2/c      16    26.32       4.6
C2/c      16    26.32       4.6

The lowest of them:
P21; a 6.791, b 6.917, c 8.726, α 90.0, β 108.4, γ 90.0
Ca 2a 0.581 0.262 0.180
Ca 2a 0.196 0.348 0.470
Ag 2a 0.942 0.270 0.871
Cl 2a 0.798 0.908 0.858
Cl 2a 0.415 0.901 0.107
Cl 2a 0.837 0.568 0.308
Cl 2a 0.060 0.556 0.707
Cl 2a 0.577 0.187 0.489
Ca has 6 or 7 Cl at 2.69–2.90 Å; Ag has 5 Cl at 2.65–2.85 Å.

The lowest states of the two searches for CaHgCl3, in the potential:
group  atoms  Å³/atom  meV/atom
P-1       20    26.78       0.0
Cc        20    27.18       1.6
P-1       20    27.16       2.0
P1        20    26.86       8.4
C2/m      10    27.25       9.2
P-1       10    26.74       9.6
P21/c     20    26.76       9.6
P-1       20    27.03       9.8
C2        20    26.73      10.0
P1        20    27.09      10.1
P1        20    29.08      13.9
P21/c     20    26.87      17.9

The lowest of them:
P-1; a 6.356, b 7.349, c 11.874, α 90.4, β 105.0, γ 90.2
Ca 2i 0.919 0.838 0.354
Ca 2i 0.439 0.335 0.350
Hg 2i 0.206 0.707 0.944
Hg 2i 0.403 0.207 0.955
Cl 2i 0.969 0.891 0.130
Cl 2i 0.287 0.470 0.745
Cl 2i 0.304 0.658 0.428
Cl 2i 0.453 0.978 0.737
Cl 2i 0.118 0.165 0.423
Cl 2i 0.164 0.396 0.129
Ca has 6 Cl at 2.68–2.79 Å; Hg has 1 Cl at 2.41–2.42 Å.

The lowest states of the two searches for Ca2HgCl5, in the potential:
group  atoms  Å³/atom  meV/atom
P-1       32    27.02       0.0
Cc        32    27.06       0.0
P1        32    27.25       5.2
P1        32    26.77      10.9
P1        32    25.54      11.5
P1        32    26.77      11.5
P-1       16    26.18      12.6
C2        16    27.22      15.5
P1        16    26.19      15.7
Cc        32    27.23      16.5
P1        32    27.15      16.7
C2/m      16    27.39      16.7

The lowest of them:
P-1; a 6.384, b 7.378, c 18.843, α 98.9, β 99.5, γ 90.1
Ca 2i 0.958 0.810 0.905
Ca 2i 0.549 0.691 0.095
Ca 2i 0.373 0.916 0.718
Ca 2i 0.143 0.579 0.280
Hg 2i 0.218 0.193 0.465
Hg 2i 0.589 0.303 0.528
Cl 2i 0.676 0.351 0.044
Cl 2i 0.503 0.586 0.663
Cl 2i 0.335 0.908 0.340
Cl 2i 0.226 0.530 0.142
Cl 2i 0.592 0.971 0.856
Cl 2i 0.864 0.851 0.043
Cl 2i 0.955 0.237 0.234
Cl 2i 0.227 0.258 0.767
Cl 2i 0.862 0.074 0.419
Cl 2i 0.944 0.421 0.580
Ca has 6 Cl at 2.68–2.78 Å; Hg has 1 Cl at 2.41–2.42 Å.

The lowest states of the two searches for AgHgCl2, in the potential:
group  atoms  Å³/atom  meV/atom
P1        32    23.56       0.0
P1         8    23.42       0.8
P1         8    23.42       0.8
P1        24    23.43       0.9
Pc        16    23.33       1.9
P1        24    23.40       2.1
P-1       16    23.37       2.6
P-1       16    23.38       2.6
P-1       24    23.43       2.8
P-1        8    23.43       3.5
P-1        8    23.43       3.5
P1        32    23.96       4.0

The lowest of them:
P1; a 3.862, b 5.586, c 35.027, α 92.3, β 91.4, γ 92.6
Ag 0.536 0.070 0.654
Ag 0.555 0.096 0.764
Ag 0.025 0.586 0.720
Ag 0.993 0.551 0.610
Ag 0.514 0.156 0.154
Ag 0.540 0.195 0.264
Ag 0.991 0.676 0.220
Ag 0.966 0.637 0.110
Hg 0.694 0.927 0.527
Hg 0.657 0.863 0.887
Hg 0.864 0.368 0.989
Hg 0.859 0.506 0.848
Hg 0.657 0.016 0.027
Hg 0.838 0.817 0.348
Hg 0.903 0.279 0.489
Hg 0.629 0.465 0.386
Cl 0.514 0.575 0.663
Cl 0.045 0.087 0.711
Cl 0.422 0.209 0.916
Cl 0.068 0.139 0.821
Cl 0.026 0.059 0.601
Cl 0.541 0.609 0.774
Cl 0.087 0.715 0.959
Cl 0.470 0.562 0.553
Cl 0.005 0.146 0.101
Cl 0.018 0.172 0.211
Cl 0.438 0.114 0.416
Cl 0.060 0.183 0.321
Cl 0.486 0.660 0.163
Cl 0.501 0.686 0.274
Cl 0.093 0.630 0.458
Cl 0.448 0.649 0.054
Ag has 6 Cl at 2.65–2.88 Å; Hg has 1 Cl at 2.37–2.40 Å.

The lowest states of the two searches for KCa2Cl5, in the potential:
group  atoms  Å³/atom  meV/atom
Pnma      32    27.85       0.0
Pnma      32    27.14       1.9
C2/m      16    27.57       4.4
Cmcm      16    27.66       6.2
Cmcm      16    27.63       6.2
P1        32    24.33       7.4
P2/m      16    27.59       9.5
P1        32    27.21       9.6
Pmc21     16    24.86      10.6
Pmc21     16    24.87      10.6
P21       32    24.26      11.3
P1        32    24.48      12.2

The lowest of them:
Pnma; a 9.666, b 13.396, c 6.883, α 90.0, β 90.0, γ 90.0
K 4c 0.752 0.250 0.297
Ca 8d 0.922 0.062 0.746
Cl 8d 0.169 0.449 0.939
Cl 8d 0.979 0.879 0.599
Cl 4c 0.128 0.750 0.128
K has 7 Cl at 3.13–3.32 Å; Ca has 6 Cl at 2.68–2.79 Å.

The lowest of them:
P212121; a 7.074, b 7.666, c 20.606, α 90.0, β 90.0, γ 90.0
K 4a 0.311 0.466 0.627
Ca 4a 0.239 0.021 0.740
Ca 4a 0.235 0.001 0.512
Ca 4a 0.232 0.542 0.375
Cl 4a 0.892 0.840 0.510
Cl 4a 0.057 0.308 0.463
Cl 4a 0.568 0.204 0.715
Cl 4a 0.899 0.860 0.740
Cl 4a 0.753 0.568 0.625
Cl 4a 0.364 0.853 0.631
Cl 4a 0.549 0.345 0.381
K has 7 Cl at 3.00–3.30 Å; Ca has 7 Cl at 2.70–3.01 Å.

The lowest states of the two searches for KNaCa2Cl6, in the potential:
group  atoms  Å³/atom  meV/atom
P21/c     40    26.47       0.0
P21/c     40    26.47       0.0
P21       40    26.44       0.0
P21/m     20    26.49       0.2
P21/m     20    25.62       0.2
P21/m     20    26.49       0.2
P21/m     20    25.63       0.2
P21       60    26.48       0.2
P-1       40    25.62       0.2
P1        60    26.46       0.4
Pc        40    26.49       0.4
C2/m      20    25.58       0.8

The lowest of them:
P21/c; a 7.006, b 10.226, c 14.780, α 90.0, β 90.4, γ 90.0
K 4e 0.985 0.251 0.789
Na 4e 0.518 0.228 0.531
Ca 2c 0.000 0.500 0.000
Ca 2a 0.000 0.000 0.000
Ca 4e 0.501 0.509 0.745
Cl 4e 0.832 0.460 0.660
Cl 4e 0.193 0.560 0.849
Cl 4e 0.320 0.938 0.596
Cl 4e 0.678 0.083 0.911
Cl 4e 0.135 0.251 0.987
Cl 4e 0.395 0.259 0.712
K has 8 Cl at 3.05–3.59 Å; Na has 5 Cl at 2.76–3.18 Å; Ca has 6 Cl at 2.69–2.75 Å.

The lowest states of the two searches for KCa2AgCl6, in the potential:
group  atoms  Å³/atom  meV/atom
P21/m     20    26.27       0.0
P21/m     20    26.27       0.0
P1        60    26.07       0.7
P1        60    26.08       2.0
Pm        40    26.13       2.8
Pmc21     20    27.29       3.5
Pmc21     20    27.29       3.5
P1        60    26.06       3.7
P-1       20    26.58       4.2
Cmcm      20    26.58       4.2
P-1       20    26.58       4.2
Pm        20    26.74       4.3

The lowest of them:
P21/m; a 7.062, b 10.310, c 7.216, α 90.0, β 90.6, γ 90.0
K 2e 0.507 0.750 0.067
Ca 2d 0.500 0.500 0.500
Ca 2a 0.000 0.500 0.000
Ag 2e 0.998 0.250 0.465
Cl 4f 0.825 0.576 0.323
Cl 4f 0.331 0.468 0.173
Cl 2e 0.081 0.750 0.898
Cl 2e 0.625 0.250 0.516
K has 8 Cl at 3.07–3.40 Å; Ca has 6 Cl at 2.65–2.76 Å; Ag has 4 Cl at 2.66–2.67 Å.

The lowest states of the two searches for NaCa2Cl5, in the potential:
group  atoms  Å³/atom  meV/atom
C2/m      16    24.81       0.0
Cmc21     16    26.44       3.5
C2221     16    26.73       4.8
Pnma      32    25.55       5.0
P1        32    24.63       5.5
P21       16    24.61       5.9
P21       16    24.63       5.9
P1        32    24.61       6.2
P1        32    25.45       7.6
P-1       32    25.45       7.9
P-1       32    24.80       8.2
P1        32    25.43       8.5

The lowest of them:
C2/m; a 26.870, b 4.181, c 7.114, α 90.0, β 96.8, γ 90.0
Na 2b 0.000 0.500 0.000
Na 2d 0.000 0.500 0.500
Ca 4i 0.313 0.000 0.171
Ca 4i 0.121 0.000 0.314
Cl 4i 0.398 0.000 0.445
Cl 4i 0.106 0.500 0.052
Cl 4i 0.017 0.000 0.257
Cl 4i 0.203 0.000 0.596
Cl 4i 0.293 0.500 0.904
Na has 6 Cl at 2.73–2.83 Å; Ca has 7 Cl at 2.73–2.92 Å.
